# A search for the voltage window for F2-1: TaVAu2O6

Its self-consistent runs, the preliminary ones and those for corrections included. Energies and band edges depend on the cutoff and k-points, and different programs and functionals share no zero
| Program | Functional | Cutoff (eV) | Cell | Å³/atom | k-points | Energy (eV) | Pressure (GPa) | Largest force (eV/Å) |
| --- | --- | --- | --- | --- | --- | --- | --- | --- |
| VASP | r2scan+rvv10 (spin) | 500 | Au4O6 | 13.332 | 12 | −233.86840 |  | 0.1084 |
| VASP | r2scan+rvv10 | 600 | Au4O6 | 12.980 | 10 | −233.91432 | 0.124 | 0.0066 |
| VASP | r2scan+rvv10 | 600 | Au4O6 | 12.980 | 44 | −233.91464 | 0.140 | 0.0081 |
| VASP | r2scan+rvv10 (spin) | 500 | Ta8V8O40 | 16.388 | 5 | −921.61437 |  | 0.3401 |
| VASP | r2scan+rvv10 | 600 | Ta8V8O40 | 15.836 | 4 | −921.91395 | −0.046 | 0.0164 |
| VASP | r2scan+rvv10 | 600 | Ta8V8O40 | 15.836 | 13 | −921.91415 | −0.034 | 0.0148 |
| VASP | r2scan+rvv10 (spin) | 500 | Li2Ta6O16 | 11.402 | 9 | −478.60386 |  | 0.1551 |
| VASP | r2scan+rvv10 | 600 | Li2Ta6O16 | 11.325 | 8 | −478.65099 | −0.007 | 0.0216 |
| VASP | r2scan+rvv10 | 600 | Li2Ta6O16 | 11.325 | 27 | −478.65027 | 0.001 | 0.0215 |
| VASP | r2scan+rvv10 (spin) | 500 | Li6V2O8 | 10.429 | 12 | −143.33519 |  | 0.3984 |
| VASP | r2scan+rvv10 | 600 | Li6V2O8 | 10.380 | 10 | −143.42132 | −0.054 | 0.0225 |
| VASP | r2scan+rvv10 | 600 | Li6V2O8 | 10.380 | 30 | −143.42127 | −0.155 | 0.0227 |
| VASP | r2scan+rvv10 (spin) | 500 | Li4V4O12 | 11.590 | 10 | −199.70364 |  | 0.6406 |
| VASP | r2scan+rvv10 | 600 | Li4V4O12 | 11.366 | 8 | −199.84135 | 0.001 | 0.0053 |
| VASP | r2scan+rvv10 | 600 | Li4V4O12 | 11.366 | 32 | −199.84174 | −0.054 | 0.0052 |
| VASP | r2scan+rvv10 (spin) | 500 | Li2V6O16 | 11.198 | 8 | −256.18742 |  | 0.8957 |
| VASP | r2scan+rvv10 | 600 | Li2V6O16 | 11.005 | 6 | −256.37778 | −0.101 | 0.0340 |
| VASP | r2scan+rvv10 | 600 | Li2V6O16 | 11.005 | 28 | −256.37701 | −0.106 | 0.0320 |
| VASP | r2scan+rvv10 (spin) | 500 | Ta9V1O25 | 13.617 | 6 | −723.97254 |  | 0.2615 |
| VASP | r2scan+rvv10 | 600 | Ta9V1O25 | 13.466 | 6 | −724.06853 | −0.059 | 0.0106 |
| VASP | r2scan+rvv10 | 600 | Ta9V1O25 | 13.466 | 12 | −724.06720 | 0.013 | 0.0119 |
| VASP | r2scan+rvv10 (spin) | 500 | Li2Ta2O6 | 10.482 | 13 | −174.01628 |  | 0.1276 |
| VASP | r2scan+rvv10 | 600 | Li2Ta2O6 | 10.403 | 6 | −174.02608 | 0.022 | 0.0106 |
| VASP | r2scan+rvv10 | 600 | Li2Ta2O6 | 10.403 | 32 | −174.02976 | 0.020 | 0.0279 |
| VASP | r2scan+rvv10 (spin) | 500 | Li4V4O12 | 13.617 | 8 | −199.38132 |  | 0.5491 |
| VASP | r2scan+rvv10 | 600 | Li4V4O12 | 11.844 | 8 | −199.79380 | 0.031 | 0.0223 |
| VASP | r2scan+rvv10 | 600 | Li4V4O12 | 11.873 | 8 | −199.79372 | −0.048 | 0.0094 |
| VASP | r2scan+rvv10 | 600 | Li4V4O12 | 11.873 | 30 | −199.79288 | −0.085 | 0.0099 |
| VASP | r2scan+rvv10 (spin) | 500 | Ta4V4O20 | 16.607 | 6 | −460.77850 |  | 0.2914 |
| VASP | r2scan+rvv10 | 600 | Ta4V4O20 | 16.357 | 5 | −460.89432 | 0.003 | 0.0077 |
| VASP | r2scan+rvv10 | 600 | Ta4V4O20 | 16.357 | 16 | −460.89737 | −0.007 | 0.0051 |
